# HSE06 under pressure for S9: AlAsXeO5

Its self-consistent runs, the preliminary ones and those for corrections included. Energies and band edges depend on the cutoff and k-points, and different programs and functionals share no zero. A gap that is reported also takes in k-points off these meshes
| Program | Functional | Cutoff (eV) | Cell | Å³/atom | k-points | Energy (eV) | Band edges on its mesh (eV) | Pressure (GPa) | Largest force (eV/Å) |
| --- | --- | --- | --- | --- | --- | --- | --- | --- | --- |
| Our DFT code | r2scan+rvv10 (spin) | 500 | Al8As8Xe8O40 | 20.816 | 12 | −109248.86688 | 0.2970 2.6637 | 0.003 | 0.0018 |
| Our DFT code | r2scan+rvv10 (spin) | 500 | Al8As8Xe8O40 | 21.025 | 12 | −109248.82092 | 0.1861 2.6401 | −0.578 | 0.0005 |
| Our DFT code | r2scan+rvv10 (spin) | 500 | Al8As8Xe8O40 | 21.025 | 12 | −109248.86331 | 0.1891 2.5792 | −0.044 | 0.0004 |
| Our DFT code | r2scan+rvv10 (spin) | 500 | Al8As8Xe8O40 | 21.025 | 12 | −109248.82138 | 0.1865 2.6380 | −0.578 | 0.0008 |
| Our DFT code | r2scan+rvv10 (spin) | 500 | Al8As8Xe8O40 | 20.816 | 12 | −109248.86307 | 0.3122 2.6641 | 0.002 | 0.0011 |
| Our DFT code | r2scan+rvv10 (spin) | 500 | Al8As8Xe8O40 | 20.403 | 12 | −109248.85764 | 0.5316 2.8309 | 0.141 | 0.0016 |
| Our DFT code | r2scan+rvv10 (spin) | 500 | Al8As8Xe8O40 | 21.236 | 12 | −109248.85501 | 0.0802 2.5000 | −0.117 | 0.0003 |
| Our DFT code | hse06 (spin) | 500 | Al8As8Xe8O40 | 20.816 | 4 | −109072.47996 | −0.1570 3.3959 |  |  |
| Our DFT code | r2scan+rvv10 (spin) | 500 | Al8As8Xe8O40 | 20.403 | 12 | −109248.85764 | 0.5316 2.8309 |  |  |
| Our DFT code | r2scan+rvv10 (spin) | 500 | Al8As8Xe8O40 | 20.816 | 12 | −109248.86688 | 0.2970 2.6637 |  |  |
| Our DFT code | r2scan+rvv10 (spin) | 500 | Al8As8Xe8O40 | 21.236 | 12 | −109248.85501 | 0.0802 2.5000 |  |  |
| Our DFT code | hse06 (spin) | 500 | Al8As8Xe8O40 | 20.403 | 4 | −109072.34142 | 0.0766 3.5740 |  |  |
| Our DFT code | hse06 (spin) | 500 | Al8As8Xe8O40 | 20.816 | 4 | −109072.48535 | −0.1615 3.4062 |  |  |
| Our DFT code | hse06 (spin) | 500 | Al8As8Xe8O40 | 21.236 | 4 | −109072.60360 | −0.3833 3.2418 |  |  |
